# A search for the first reaction for S9: TaTlRuO5

Its self-consistent runs, the preliminary ones and those for corrections included. Energies and band edges depend on the cutoff and k-points, and different programs and functionals share no zero
| Program | Functional | Cutoff (eV) | Cell | Å³/atom | k-points | Energy (eV) | Pressure (GPa) | Largest force (eV/Å) |
| --- | --- | --- | --- | --- | --- | --- | --- | --- |
| VASP | r2scan+rvv10 (spin) | 500 | Ru2O4 | 10.396 | 15 | −80.16348 |  | 0.1386 |
| VASP | r2scan+rvv10 | 600 | Ru2O4 | 10.327 | 24 | −80.19025 | −0.016 | 0.0177 |
| VASP | r2scan+rvv10 (spin) | 500 | Ru2O4 | 10.327 | 33 | −80.16431 |  | 0.0301 |
| VASP | r2scan+rvv10 | 500 | Ru2O4 | 10.327 | 33 | −80.16432 |  | 0.0307 |
| VASP | r2scan+rvv10 (spin) | 500 | Ru2O4 | 10.327 | 33 | −80.23112 |  | 0.1119 |
| VASP | r2scan+rvv10 (spin) | 500 | Ru4O8 | 10.327 | 18 | −160.34612 |  | 0.3555 |
| VASP | r2scan+rvv10 (spin) | 500 | Ru4O8 | 10.327 | 32 | −160.32042 |  | 0.1981 |
| VASP | r2scan+rvv10 (spin) | 500 | Ru4O8 | 10.327 | 17 | −160.34830 |  | 0.3839 |
| VASP | r2scan+rvv10 (spin) | 600 | Ru4O8 | 10.333 | 13 | −160.41012 | 0.019 | 0.0025 |
| VASP | r2scan+rvv10 (spin) | 600 | Ru4O8 | 10.324 | 13 | −160.40806 | −0.023 | 0.0008 |
| VASP | r2scan+rvv10 (spin) | 600 | Ru2O4 | 10.422 | 24 | −80.24957 | 0.023 | 0.0257 |
| VASP | r2scan+rvv10 (spin) | 600 | Ru2O4 | 10.422 | 84 | −80.25477 | −0.007 | 0.0274 |
| VASP | r2scan+rvv10 (spin) | 500 | Ta8Tl8O24 | 15.088 | 6 | −1065.60578 |  | 0.1362 |
| VASP | r2scan+rvv10 | 600 | Ta8Tl8O24 | 14.961 | 4 | −1065.70074 | 0.033 | 0.0146 |
| VASP | r2scan+rvv10 | 600 | Ta8Tl8O24 | 14.961 | 14 | −1065.68784 | 0.064 | 0.0097 |
| VASP | r2scan+rvv10 | 600 | C1O2 | 650.000 | 1 | −25.19194 | −0.000 | 0.0065 |
| VASP | r2scan+rvv10 | 600 | C1O2 | 650.000 | 1 | −25.19194 | −0.000 | 0.0066 |
| VASP | r2scan+rvv10 (spin) | 500 | C4O8 | 17.268 | 4 | −101.83379 |  | 0.3835 |
| VASP | r2scan+rvv10 | 600 | C4O8 | 13.412 | 4 | −102.13509 | −0.075 | 0.0238 |
| VASP | r2scan+rvv10 | 600 | C4O8 | 13.446 | 4 | −102.13466 | −0.008 | 0.0006 |
| VASP | r2scan+rvv10 | 600 | C4O8 | 13.446 | 15 | −102.13500 | −0.185 | 0.0004 |
| VASP | r2scan+rvv10 (spin) | 500 | C4O8 | 14.733 | 6 | −102.00402 |  | 0.3249 |
| VASP | r2scan+rvv10 | 600 | C4O8 | 13.441 | 4 | −102.13432 | −0.038 | 0.0099 |
| VASP | r2scan+rvv10 | 600 | C4O8 | 13.441 | 15 | −102.13514 | −0.208 | 0.0097 |
| VASP | r2scan+rvv10 (spin) | 500 | C2O4 | 14.759 | 18 | −50.96311 |  | 0.3321 |
| VASP | r2scan+rvv10 | 600 | C2O4 | 13.429 | 15 | −51.01568 | −0.078 | 0.0307 |
| VASP | r2scan+rvv10 | 600 | C2O4 | 13.429 | 60 | −51.01582 | −0.233 | 0.0301 |
| VASP | r2scan+rvv10 (spin) | 500 | Tl4C2O6 | 17.897 | 9 | −279.59696 |  | 0.1808 |
| VASP | r2scan+rvv10 | 600 | Tl4C2O6 | 17.143 | 9 | −279.66420 | −0.098 | 0.0206 |
| VASP | r2scan+rvv10 | 600 | Tl4C2O6 | 17.143 | 32 | −279.66439 | −0.163 | 0.0185 |
| VASP | r2scan+rvv10 (spin) | 500 | Tl4Ta20O52 | 13.655 | 4 | −1750.86357 |  | 0.2821 |
| VASP | r2scan+rvv10 | 600 | Tl4Ta20O52 | 13.494 | 3 | −1751.04080 | 0.006 | 0.0182 |
| VASP | r2scan+rvv10 | 600 | Tl4Ta20O52 | 13.494 | 12 | −1751.05434 | −0.009 | 0.0147 |
